# Excerpts of the magnetic runs: V2CrGeF20 (part 4 of 5)

These runs are our DFT code's, and start from VASP's structure. Unless another functional is named they are based on r²SCAN, with a Hubbard U where the polymorph has one.

The nominal charges in V2CrGeF20 are V +5, Cr +6, Ge +4 and F -1.

Peaks in that Monte Carlo, polymorph F3
spins  peak of m's variance (K)  maximum of smoothed C (K)  its height (k_B a spin)
480    0.03                      0.166                      1.24
1344   0.03                      0.154                      1.16
3200   0.04                      0.154                      1.33
peak of m's variance for 8 sets of couplings drawn from the fit's errors, each cooled through half as many temperatures, 480 spins (K): 0.03, 0.03, 0.05, 0.06, 0.03, 0.05, 0.03, 0.04
their standard deviation (K): 0.01
m at the lowest temperature (0.0263 K), from the smallest cell to the largest: 0.388, 0.562, 0.582
the largest cell's strongest wavevector at the 6 temperatures below the peak: 0.4 0.5 0.375 at 4; 0.4 0.5 0.25 at 2
its highest m there: 0.582, too low to establish an order with one wavevector

The lowest order after its own relaxation in r²SCAN+U+D4, polymorph F3. A supercell has its own k-mesh, so this energy doesn't compare with the primitive cell's
state         atoms  volume (Å³ an atom)  space group  E (eV)         gap (eV)  moments (μB)
lowest order  96     14.502               Cm           -118858.41471  0.992     F |m| 0.00 to 0.13 Cr +1.07,+1.08,-1.07,-1.08


Our DFT code, the lowest of the runs with spin–orbit coupling, polymorph F3. Fully relativistic potentials give this energy a zero of its own.
  R²SCAN+U gives a shell that isn't half full too little orbital moment, in an f shell by several times, so its orbital and total
  moments here are unreliable
Magnetization: |M| = 0.0000 μB,  M = (-0.0000, -0.0000, -0.0000) μB
E sigma→0 (E₀):  -118829.383957 eV
--- Hubbard shell moments (per corrected site; Tr N in electrons; μ in μ_B) ---
  shell 0 (Cr): Tr N=3.8262  μ_S=(+0.0059, -1.3008, +0.1846)  μ_L=(-0.0002, +0.0266, -0.0080)  μ=(+0.0057, -1.2743, +0.1766)
  shell 1 (Cr): Tr N=3.8246  μ_S=(+0.0059, -1.3044, +0.1849)  μ_L=(-0.0001, +0.0284, -0.0004)  μ=(+0.0058, -1.2760, +0.1845)
  shell 2 (Cr): Tr N=3.8262  μ_S=(-0.0059, +1.3008, -0.1846)  μ_L=(+0.0002, -0.0266, +0.0080)  μ=(-0.0057, +1.2743, -0.1766)
  shell 3 (Cr): Tr N=3.8246  μ_S=(-0.0059, +1.3044, -0.1849)  μ_L=(+0.0001, -0.0284, +0.0004)  μ=(-0.0058, +1.2760, -0.1845)



Our DFT code, high-frequency dielectric tensor by linear response in HSE06, polymorph F3, and the hybrid's share of exact exchange
  2.229   -0.000    0.001
 -0.000    2.088   -0.004
  0.001   -0.004    2.127
3 / trace = 3 / 6.444 = 0.466

On the structure relaxed in r2SCAN+EpsX+D4, polymorph F3 (96 atoms, Cm, 14.248 Å³ an atom). The gaps are between the points of a coarse k-mesh, and so are upper limits
method and order                E (eV)         gap (eV)  net moment (μB)  moments (μB)
r2SCAN+EpsX+D4, lowest order    -118753.34253  6.814     0.0              Cr +0.85,+0.85,-0.85,-0.85
r2SCAN+EpsX+D4, parallel spins  -118753.34134  6.803     4.0              Cr +0.85,+0.85,+0.85,+0.85
HSE06+D4, lowest order          -118638.15102  3.227     0.0              Cr +0.79,+0.79,-0.79,-0.79

The lowest order's own cell after that relaxation, and its moments over 0.3 μB, polymorph F3
a =  -0.0095  10.5975  -0.0445  (Å; length 10.598)
b = -10.6880  -0.0075   0.0026  (Å; length 10.688)
c =   2.6795  -3.9237  12.0919  (Å; length 12.992)
element  fractional position   moment (μB)
Cr       0.4221 0.5246 0.1221  +0.85
Cr       0.6027 0.3486 0.4182  +0.85
Cr       0.4221 0.0246 0.1221  -0.85
Cr       0.6027 0.8486 0.4182  -0.85

Starting structure, polymorph S168, as r²SCAN+rVV10 relaxed it
atoms  volume (Å³ an atom)
48     13.498

Our DFT code, linear response in r²SCAN+U, polymorph S168, in a first state, with U in = Cr 4.0 eV, cell repeated 2×1×1
Crystal: 96 atoms, lattice volume = 1295.798 Å³
Cr (atom 44 and its equivalents): n₀ = 3.8633, χ₀ = -0.4637 eV⁻¹, χ = -0.1309 eV⁻¹, U = 5.481 eV
Cr (atom 45 and its equivalents): n₀ = 3.8639, χ₀ = -0.4580 eV⁻¹, χ = -0.1315 eV⁻¹, U = 5.423 eV

Our DFT code, linear response in r²SCAN+U, polymorph S168, in the lowest state of the search below, with U in = Cr 5.45 eV, cell repeated 2×1×1
Crystal: 96 atoms, lattice volume = 1295.798 Å³
Cr (atom 44 and its equivalents): n₀ = 3.8322, χ₀ = -0.4539 eV⁻¹, χ = -0.1293 eV⁻¹, U = 5.528 eV
Cr (atom 45 and its equivalents): n₀ = 3.8316, χ₀ = -0.4487 eV⁻¹, χ = -0.1301 eV⁻¹, U = 5.459 eV

U by element, polymorph S168. The U used comes from the state before the last search, as the mean over that element's sites, and the last column is how far it moves when recalculated in that search's lowest state
element  U used (eV)  from             change (eV)
Cr       5.45         linear response  0.04

Occupation-matrix control in r²SCAN+U, polymorph S168, Cr with 1 electrons: 5 of 5 starts converged (the shell has 5 high-spin fillings), and the lowest 5 are listed
start            above lowest (eV an ion)  gap (eV)  moments (μB)
↑ xy, ↓ none     0.0000                    1.57      F |m| 0.00 to 0.12 Cr +1.04,+1.00
↑ z2, ↓ none     0.0000                    1.57      F |m| 0.00 to 0.12 Cr +1.04,+1.00
↑ x2-y2, ↓ none  0.2177                    1.06      F |m| 0.00 to 0.11 Cr +1.02,+1.00
↑ yz, ↓ none     0.4005                    1.05      Cr +1.01,+1.01
↑ xz, ↓ none     0.4005                    1.05      Cr +1.01,+1.01

Our DFT code, U-ramping in r²SCAN+U, polymorph S168 (some columns)
ramp step   1: up U = 0.0000 eV  F+E_penalty+E_count = -59437.85761538 eV  (n_scf = 23, accepted)
ramp step   2: up U = 0.2500 eV  F+E_penalty+E_count = -59437.35445693 eV  (n_scf = 11, accepted)
ramp step   3: up U = 0.5000 eV  F+E_penalty+E_count = -59436.85211447 eV  (n_scf = 11, accepted)
ramp step   4: up U = 1.0000 eV  F+E_penalty+E_count = -59435.84991933 eV  (n_scf = 12, accepted)
ramp step   5: up U = 1.5000 eV  F+E_penalty+E_count = -59434.85113767 eV  (n_scf = 12, accepted)
ramp step   6: up U = 2.2500 eV  F+E_penalty+E_count = -59433.35968493 eV  (n_scf = 13, accepted)
ramp step   7: up U = 3.0000 eV  F+E_penalty+E_count = -59431.87686313 eV  (n_scf = 14, accepted)
ramp step   8: up U = 3.7500 eV  F+E_penalty+E_count = -59430.40350410 eV  (n_scf = 14, accepted)
ramp step   9: up U = 4.5000 eV  F+E_penalty+E_count = -59428.94072904 eV  (n_scf = 16, accepted)
ramp step  10: up U = 5.2500 eV  F+E_penalty+E_count = -59427.49009439 eV  (n_scf = 17, accepted)
ramp step  11: up U = 5.4500 eV  F+E_penalty+E_count = -59427.10557395 eV  (n_scf = 15, accepted)

The routes to the ground state at that U, polymorph S168. Each is named for its start, which the run is free to leave. The fillings tried have the nominal charge's count of electrons, or one within an electron of it. Where none of them beat the state that the search began with, an element's lowest filling is that state's
route                          E (eV)        gap (eV)  moments (μB)
lowest of all                  -59427.10557  1.561     F |m| 0.00 to 0.13 Cr +1.04,+1.01
each element's lowest filling  -59427.10557  1.56      F |m| 0.00 to 0.13 Cr +1.04,+1.01
Our code's search              -59427.10525  1.565     F |m| 0.00 to 0.13 Cr +1.04,-1.01
U-ramping                      -59427.10557  1.561     F |m| 0.00 to 0.13 Cr +1.04,+1.01

Unlike fillings after relaxation of the cell and atoms in r²SCAN+U+D4, polymorph S168. The spin orders are calculated on filling 1
state      atoms  volume (Å³ an atom)  space group  E (eV)        gap (eV)  moments (μB)
filling 1  48     14.123               P1           -59429.08139  1.459     F |m| 0.00 to 0.13 Cr +1.07,+1.03
filling 2  48     14.1                 P1           -59428.70963  1.108     F |m| 0.00 to 0.12 Cr +1.08,+1.03

The same in HSE06+D4, polymorph S168
state      E (eV)        gap (eV)  moments (μB)
filling 1  -59319.35984  2.947     Cr +0.85,+0.84
filling 2  -59318.97748  2.415     Cr +0.84,+0.84

The primitive cell to which the supercells and wavevectors below refer, and its spins, polymorph S168
a =   5.4066   0.0260  -0.0505  (Å; length 5.407)
b =   2.6913   9.0886  -0.0411  (Å; length 9.479)
c =   2.0155   0.9189  13.7953  (Å; length 13.972)
element  fractional position   moment (μB)
Cr       0.9633 0.5453 0.1092  +1.07
Cr       0.2477 0.0058 0.0982  +1.03

Collinear spin orders in r²SCAN+U, polymorph S168: the lowest 11 of 11, each against parallel spins in its own supercell (rows of the matrix on the primitive cell)
supercell    spins  above parallel (meV a primitive cell)  gap (eV)
101/011/002  uddu   -0.328                                 1.48
101/010/002  uudd   -0.260                                 1.48
101/010/002  uddu   -0.156                                 1.48
101/011/002  uudd   -0.088                                 1.48
101/010/002  uuud   -0.052                                 1.45
101/011/002  uuud   -0.052                                 1.45
100/011/002  uddu   0.068                                  1.45
100/010/002  uuud   0.194                                  1.44
100/011/002  uuud   0.194                                  1.45
100/011/002  uudd   0.322                                  1.45
100/010/001  ud     0.389                                  1.45

The order that is called the lowest from here on, polymorph S168
uddu in 101/011/002


Our DFT code, HSE06, polymorph S168, the lowest order, run in supercell 101/011/002
Crystal: 96 atoms, lattice volume = 1355.844 Å³
Magnetization: 0.0000 μB (388.0000 up, 388.0000 down)
Absolute magnetization: 5.4337 μB (∫|ρ↑−ρ↓|, with the PAW one-centre terms)
E sigma→0 (E₀):  -118631.688715 eV

Our DFT code, HSE06, polymorph S168, a rival (uudd in 101/011/002), run in supercell 101/011/002
Crystal: 96 atoms, lattice volume = 1355.844 Å³
Magnetization: 0.0000 μB (388.0000 up, 388.0000 down)
Absolute magnetization: 5.4342 μB (∫|ρ↑−ρ↓|, with the PAW one-centre terms)
E sigma→0 (E₀):  -118631.688675 eV

That rival above the lowest order, polymorph S168. It is the closest among the orders that fit one supercell with the lowest, kept their moments before the hybrid and differ from it in the fitted pairs' alignments. The hybrid's difference is rounded to a hundredth of a meV
functional  meV a primitive cell
r²SCAN+U    0.241
HSE06       0.020
other orders that lie below that rival in r²SCAN+U and weren't run in HSE06: 2, the nearest within 0.068 meV of the lowest



The lowest order after its own relaxation in r²SCAN+U+D4, polymorph S168. A supercell has its own k-mesh, so this energy doesn't compare with the primitive cell's
state         atoms  volume (Å³ an atom)  space group  E (eV)         gap (eV)  moments (μB)
lowest order  96     14.123               P1           -118858.16368  1.479     F |m| 0.00 to 0.13 Cr +1.07,-1.03,-1.07,+1.03


Our DFT code, the lowest of the runs with spin–orbit coupling, polymorph S168. Fully relativistic potentials give this energy a zero of its own.
  R²SCAN+U gives a shell that isn't half full too little orbital moment, in an f shell by several times, so its orbital and total
  moments here are unreliable
Magnetization: |M| = 0.0000 μB,  M = (+0.0000, -0.0000, -0.0000) μB
E sigma→0 (E₀):  -118829.050490 eV
--- Hubbard shell moments (per corrected site; Tr N in electrons; μ in μ_B) ---
  shell 0 (Cr): Tr N=3.8265  μ_S=(-0.0840, +1.0017, +0.8483)  μ_L=(+0.0018, -0.0210, -0.0188)  μ=(-0.0823, +0.9807, +0.8295)
  shell 1 (Cr): Tr N=3.8256  μ_S=(+0.0806, -0.9605, -0.8133)  μ_L=(-0.0022, +0.0222, +0.0177)  μ=(+0.0784, -0.9383, -0.7956)
  shell 2 (Cr): Tr N=3.8265  μ_S=(+0.0840, -1.0017, -0.8483)  μ_L=(-0.0018, +0.0210, +0.0188)  μ=(+0.0823, -0.9807, -0.8295)
  shell 3 (Cr): Tr N=3.8256  μ_S=(-0.0806, +0.9605, +0.8133)  μ_L=(+0.0022, -0.0222, -0.0177)  μ=(-0.0784, +0.9383, +0.7956)



Our DFT code, high-frequency dielectric tensor by linear response in HSE06, polymorph S168, and the hybrid's share of exact exchange
  2.255    0.002   -0.010
  0.002    2.158   -0.028
 -0.010   -0.028    2.159
3 / trace = 3 / 6.571 = 0.457

On the structure relaxed in r2SCAN+EpsX+D4, polymorph S168 (96 atoms, P1, 13.876 Å³ an atom). The gaps are between the points of a coarse k-mesh, and so are upper limits
method and order                E (eV)         gap (eV)  net moment (μB)  moments (μB)
r2SCAN+EpsX+D4, lowest order    -118755.14875  6.998     0.0              Cr +0.85,-0.85,-0.85,+0.85
r2SCAN+EpsX+D4, parallel spins  -118755.14751  6.98      4.0              Cr +0.85,+0.85,+0.85,+0.85
HSE06+D4, lowest order          -118638.21966  3.18      0.0              Cr +0.79,-0.79,-0.79,+0.79

The lowest order's own cell after that relaxation, and its moments over 0.3 μB, polymorph S168
a =  -2.6856   8.9760   0.1404  (Å; length 9.370)
b = -10.7021  -0.0521   0.1473  (Å; length 10.703)
c =  -3.4160   1.0660  13.9065  (Å; length 14.360)
element  fractional position   moment (μB)
Cr       0.5473 0.6878 0.1082  +0.85
Cr       0.0073 0.3220 0.0961  -0.85
Cr       0.5473 0.1878 0.1082  -0.85
Cr       0.0073 0.8220 0.0961  +0.85

Starting structure, polymorph S232, from a relaxation in r²SCAN+rVV10 that didn't meet its tolerances
atoms  volume (Å³ an atom)
48     13.526

Our DFT code, linear response in r²SCAN+U, polymorph S232, in a first state, with U in = Cr 4.0 eV, cell repeated 2×1×1
Crystal: 96 atoms, lattice volume = 1298.454 Å³
Cr (atom 44 and its equivalents): n₀ = 3.8650, χ₀ = -0.4634 eV⁻¹, χ = -0.1308 eV⁻¹, U = 5.485 eV
Cr (atom 45 and its equivalents): n₀ = 3.8644, χ₀ = -0.4617 eV⁻¹, χ = -0.1311 eV⁻¹, U = 5.464 eV

Our DFT code, linear response in r²SCAN+U, polymorph S232, in the lowest state of the search below, with U in = Cr 5.47 eV, cell repeated 2×1×1
Crystal: 96 atoms, lattice volume = 1298.454 Å³
Cr (atom 44 and its equivalents): n₀ = 3.8331, χ₀ = -0.4534 eV⁻¹, χ = -0.1293 eV⁻¹, U = 5.526 eV
Cr (atom 45 and its equivalents): n₀ = 3.8321, χ₀ = -0.4522 eV⁻¹, χ = -0.1296 eV⁻¹, U = 5.507 eV

U by element, polymorph S232. The U used comes from the state before the last search, as the mean over that element's sites, and the last column is how far it moves when recalculated in that search's lowest state
element  U used (eV)  from             change (eV)
Cr       5.47         linear response  0.05

Occupation-matrix control in r²SCAN+U, polymorph S232, Cr with 1 electrons: 5 of 5 starts converged (the shell has 5 high-spin fillings), and the lowest 5 are listed
start            above lowest (eV an ion)  gap (eV)  moments (μB)
↑ x2-y2, ↓ none  0.0000                    1.50      F |m| 0.00 to 0.12 Cr +1.04,+1.02
↑ z2, ↓ none     0.0000                    1.50      F |m| 0.00 to 0.12 Cr +1.03,+1.02
↑ xy, ↓ none     0.0001                    1.50      F |m| 0.00 to 0.12 Cr +1.03,+1.02
↑ yz, ↓ none     0.4068                    1.15      Cr +1.02,+1.02
↑ xz, ↓ none     0.4068                    1.15      Cr +1.03,+1.02

Our DFT code, U-ramping in r²SCAN+U, polymorph S232 (some columns)
ramp step   1: up U = 0.0000 eV  F+E_penalty+E_count = -59437.83222666 eV  (n_scf = 30, accepted)
ramp step   2: up U = 0.2500 eV  F+E_penalty+E_count = -59437.32959952 eV  (n_scf = 11, accepted)
ramp step   3: up U = 0.5000 eV  F+E_penalty+E_count = -59436.82775142 eV  (n_scf = 11, accepted)
ramp step   4: up U = 1.0000 eV  F+E_penalty+E_count = -59435.82645473 eV  (n_scf = 12, accepted)
ramp step   5: up U = 1.5000 eV  F+E_penalty+E_count = -59434.82847573 eV  (n_scf = 12, accepted)
ramp step   6: up U = 2.2500 eV  F+E_penalty+E_count = -59433.33809290 eV  (n_scf = 14, accepted)
ramp step   7: up U = 3.0000 eV  F+E_penalty+E_count = -59431.85622544 eV  (n_scf = 15, accepted)
ramp step   8: up U = 3.7500 eV  F+E_penalty+E_count = -59430.38374644 eV  (n_scf = 15, accepted)
ramp step   9: up U = 4.5000 eV  F+E_penalty+E_count = -59428.92181544 eV  (n_scf = 15, accepted)
ramp step  10: up U = 5.2500 eV  F+E_penalty+E_count = -59427.47202826 eV  (n_scf = 18, accepted)
ramp step  11: up U = 5.4700 eV  F+E_penalty+E_count = -59427.04936871 eV  (n_scf = 15, accepted)

The routes to the ground state at that U, polymorph S232. Each is named for its start, which the run is free to leave. The fillings tried have the nominal charge's count of electrons, or one within an electron of it. Where none of them beat the state that the search began with, an element's lowest filling is that state's
route                          E (eV)        gap (eV)  moments (μB)
lowest of all                  -59427.04937  1.498     F |m| 0.00 to 0.12 Cr +1.04,+1.02
each element's lowest filling  -59427.04936  1.496     F |m| 0.00 to 0.12 Cr +1.04,+1.02
Our code's search              -59427.04928  1.498     F |m| 0.00 to 0.12 Cr +1.04,-1.02
U-ramping                      -59427.04937  1.498     F |m| 0.00 to 0.12 Cr +1.04,+1.02

The state that goes on, after relaxation of the cell and atoms in r²SCAN+U+D4, polymorph S232
state      atoms  volume (Å³ an atom)  space group  E (eV)        gap (eV)  moments (μB)
filling 1  48     14.083               P1           -59429.00411  1.359     F |m| 0.00 to 0.13 Cr +1.06,+1.05

The primitive cell to which the supercells and wavevectors below refer, and its spins, polymorph S232
a =   5.1849  -0.0207  -0.0137  (Å; length 5.185)
b =   2.5394   9.3628   0.0276  (Å; length 9.701)
c =   1.8784   3.5187  13.9176  (Å; length 14.478)
element  fractional position   moment (μB)
Cr       0.9416 0.4886 0.1403  +1.06
Cr       0.0560 0.5254 0.7820  +1.05

Collinear spin orders in r²SCAN+U, polymorph S232: the lowest 14 of 19, each against parallel spins in its own supercell (rows of the matrix on the primitive cell)
supercell    spins  above parallel (meV a primitive cell)  gap (eV)
100/010/002  uddu   0.000                                  1.35
100/020/001  uudd   0.001                                  1.35
100/011/002  uddu   0.002                                  1.35
100/010/002  uuud   0.046                                  1.35
100/011/002  uuud   0.046                                  1.35
101/010/002  uuud   0.078                                  1.35
101/011/002  uuud   0.078                                  1.35
101/011/002  uudd   0.079                                  1.37
101/010/002  uudd   0.079                                  1.37
200/010/001  uddu   0.079                                  1.37
110/020/001  uddu   0.079                                  1.37
100/010/002  uudd   0.090                                  1.35
100/010/001  ud     0.090                                  1.35
100/011/002  uudd   0.091                                  1.35

The order that is called the lowest from here on, polymorph S232
uu in 100/010/001

Heisenberg fit, E = −Σ J s·s′ over pairs of unit spins within 10.36 Å, polymorph S232: 19 orders, rms energy 0.085 meV, rms miss of an order that is left out 0.002 meV
pair   distance (Å)  pairs a cell  J (meV)         error (meV)
Cr–Cr  5.07–5.07     1             0.035           0.000
Cr–Cr  5.18–5.19     2             0.014           0.000
Cr–Cr  7.23–7.23     1             0.005           0.002
Cr–Cr  7.27–7.27     1             not determined
Cr–Cr  9.49–9.49     1             0.000           0.000
Cr–Cr  9.70–9.70     2             0.000           0.000
Cr–Cr  9.75–9.75     2             0.000           0.000
Cr–Cr  9.89–9.89     1             0.000           0.000
Cr–Cr  10.12–10.12   1             0.000           0.000
Cr–Cr  10.15–10.15   1             0.000           0.000

Our DFT code, HSE06, polymorph S232, the lowest order, run in supercell 100/010/002
Crystal: 96 atoms, lattice volume = 1351.952 Å³
Magnetization: 4.0000 μB (390.0000 up, 386.0000 down)
Absolute magnetization: 5.4438 μB (∫|ρ↑−ρ↓|, with the PAW one-centre terms)
E sigma→0 (E₀):  -118631.574316 eV

Our DFT code, HSE06, polymorph S232, a rival (uddu in 100/010/002), run in supercell 100/010/002
Crystal: 96 atoms, lattice volume = 1351.952 Å³
Magnetization: 0.0000 μB (388.0000 up, 388.0000 down)
Absolute magnetization: 5.4439 μB (∫|ρ↑−ρ↓|, with the PAW one-centre terms)
E sigma→0 (E₀):  -118631.574317 eV

That rival above the lowest order, polymorph S232. It is the closest among the orders that fit one supercell with the lowest, kept their moments before the hybrid and differ from it in the fitted pairs' alignments. The hybrid's difference is rounded to a hundredth of a meV
functional  meV a primitive cell
r²SCAN+U    0.000
HSE06       -0.000

No Monte Carlo for polymorph S232, as the fit doesn't determine the couplings: the orders' rms energy is under a tenth of a meV
range of the orders' energies, a spin, over k_B (K): 0.737

The lowest order after its own relaxation in r²SCAN+U+D4, polymorph S232
state         atoms  volume (Å³ an atom)  space group  E (eV)        gap (eV)  moments (μB)
lowest order  48     14.083               P1           -59429.00411  1.359     F |m| 0.00 to 0.13 Cr +1.06,+1.05


Our DFT code, the lowest of the runs with spin–orbit coupling, polymorph S232. Fully relativistic potentials give this energy a zero of its own.
  R²SCAN+U gives a shell that isn't half full too little orbital moment, in an f shell by several times, so its orbital and total
  moments here are unreliable
Magnetization: |M| = 1.9990 μB,  M = (-0.3436, +0.9949, +1.6994) μB
E sigma→0 (E₀):  -59414.443837 eV
--- Hubbard shell moments (per corrected site; Tr N in electrons; μ in μ_B) ---
  shell 0 (Cr): Tr N=3.8284  μ_S=(-0.2239, +0.6485, +1.1077)  μ_L=(+0.0053, -0.0147, -0.0246)  μ=(-0.2186, +0.6337, +1.0831)
  shell 1 (Cr): Tr N=3.8275  μ_S=(-0.2207, +0.6392, +1.0918)  μ_L=(+0.0044, -0.0148, -0.0250)  μ=(-0.2163, +0.6244, +1.0669)

Our DFT code, high-frequency dielectric tensor by linear response in HSE06, polymorph S232, and the hybrid's share of exact exchange
  2.267    0.017   -0.006
  0.017    2.180   -0.014
 -0.006   -0.014    2.168
3 / trace = 3 / 6.615 = 0.453

On the structure relaxed in r2SCAN+EpsX+D4, polymorph S232 (48 atoms, P1, 13.894 Å³ an atom). The gaps are between the points of a coarse k-mesh, and so are upper limits
method and order              E (eV)        gap (eV)  net moment (μB)  moments (μB)
r2SCAN+EpsX+D4, lowest order  -59378.03208  6.944     2.0              Cr +0.85,+0.85
HSE06+D4, lowest order        -59319.08962  3.321     2.0              Cr +0.79,+0.79

The lowest order's own cell after that relaxation, and its moments over 0.3 μB, polymorph S232
a =   5.1643   0.0045   0.0054  (Å; length 5.164)
b =   2.5749   9.3150   0.0948  (Å; length 9.665)
c =   1.9393   3.5911  13.9043  (Å; length 14.491)
element  fractional position   moment (μB)
Cr       0.9410 0.4898 0.1416  +0.85
Cr       0.0615 0.5264 0.7841  +0.85

Starting structure, polymorph S533, as r²SCAN+rVV10 relaxed it
atoms  volume (Å³ an atom)
48     13.265

Our DFT code, linear response in r²SCAN+U, polymorph S533, in a first state, with U in = Cr 4.0 eV, cell repeated 2×1×1
Crystal: 96 atoms, lattice volume = 1273.412 Å³
Cr (atom 44 and its equivalents): n₀ = 3.8516, χ₀ = -0.3176 eV⁻¹, χ = -0.1285 eV⁻¹, U = 4.634 eV
Cr (atom 45 and its equivalents): n₀ = 3.8514, χ₀ = -0.3174 eV⁻¹, χ = -0.1284 eV⁻¹, U = 4.636 eV

Our DFT code, linear response in r²SCAN+U, polymorph S533, in the lowest state of the search below, with U in = Cr 4.63 eV, cell repeated 2×1×1
Crystal: 96 atoms, lattice volume = 1273.412 Å³
Cr (atom 44 and its equivalents): n₀ = 3.8347, χ₀ = -0.3131 eV⁻¹, χ = -0.1274 eV⁻¹, U = 4.656 eV
Cr (atom 45 and its equivalents): n₀ = 3.8345, χ₀ = -0.3130 eV⁻¹, χ = -0.1273 eV⁻¹, U = 4.660 eV

U by element, polymorph S533. The U used comes from the state before the last search, as the mean over that element's sites, and the last column is how far it moves when recalculated in that search's lowest state
element  U used (eV)  from             change (eV)
Cr       4.63         linear response  0.03

Occupation-matrix control in r²SCAN+U, polymorph S533, Cr with 0 electrons: 1 of 1 starts converged (the shell has 1 high-spin filling), and the lowest 1 are listed. Heights are counted from the state that the search began with, which lies below them all
start           above lowest (eV an ion)  gap (eV)  moments (μB)
↑ none, ↓ none  2.0426                    1.32      Cr +0.00,+0.00

Our DFT code, U-ramping in r²SCAN+U, polymorph S533 (some columns)
ramp step   1: up U = 0.0000 eV  F+E_penalty+E_count = -59435.83675793 eV  (n_scf = 25, accepted)
ramp step   2: up U = 0.2500 eV  F+E_penalty+E_count = -59435.44727253 eV  (n_scf = 11, accepted)
ramp step   3: up U = 0.5000 eV  F+E_penalty+E_count = -59435.05951553 eV  (n_scf = 11, accepted)
ramp step   4: up U = 1.0000 eV  F+E_penalty+E_count = -59434.28891794 eV  (n_scf = 13, accepted)
ramp step   5: up U = 1.5000 eV  F+E_penalty+E_count = -59433.52458250 eV  (n_scf = 14, accepted)
ramp step   6: up U = 2.2500 eV  F+E_penalty+E_count = -59432.38937911 eV  (n_scf = 15, accepted)
ramp step   7: up U = 3.0000 eV  F+E_penalty+E_count = -59431.26745217 eV  (n_scf = 16, accepted)
ramp step   8: up U = 3.7500 eV  F+E_penalty+E_count = -59430.15870271 eV  (n_scf = 16, accepted)
ramp step   9: up U = 4.5000 eV  F+E_penalty+E_count = -59429.06316555 eV  (n_scf = 16, accepted)
ramp step  10: up U = 4.6300 eV  F+E_penalty+E_count = -59428.87462325 eV  (n_scf = 12, accepted)

The routes to the ground state at that U, polymorph S533. Each is named for its start, which the run is free to leave. The fillings tried have the nominal charge's count of electrons, or one within an electron of it. Where none of them beat the state that the search began with, an element's lowest filling is that state's
route                          E (eV)        gap (eV)  moments (μB)
lowest of all                  -59428.87462  2.238     Cr +1.63,+1.63
each element's lowest filling  -59428.87462  2.238     Cr +1.63,+1.63
Our code's search              -59428.87462  2.238     Cr +1.63,+1.63
U-ramping                      -59428.87462  2.238     Cr +1.63,+1.63

The state that goes on, after relaxation of the cell and atoms in r²SCAN+U+D4, polymorph S533
state      atoms  volume (Å³ an atom)  space group  E (eV)        gap (eV)  moments (μB)
filling 1  48     13.774               P1           -59430.91356  2.195     Cr +1.65,+1.65

The primitive cell to which the supercells and wavevectors below refer, and its spins, polymorph S533
a =   5.0886  -0.0048  -0.0097  (Å; length 5.089)
b =  -0.0219   5.2049   0.0311  (Å; length 5.205)
c =  -1.8801  -1.8400  24.9561  (Å; length 25.094)
element  fractional position   moment (μB)
Cr       0.1062 0.8425 0.8094  +1.65
Cr       0.5695 0.5736 0.7153  +1.65

Collinear spin orders in r²SCAN+U, polymorph S533: the lowest 11 of 11, each against parallel spins in its own supercell (rows of the matrix on the primitive cell)
supercell    spins  above parallel (meV a primitive cell)  gap (eV)
100/011/002  uudd   -0.047                                 2.31
100/011/002  uuud   3.119                                  2.19
101/011/002  uuud   3.239                                  2.21
101/011/002  uddu   3.312                                  2.28
101/010/002  uuud   3.314                                  2.19
101/011/002  uudd   3.326                                  2.28
101/010/002  uudd   3.439                                  2.21
101/010/002  uddu   3.461                                  2.22
100/011/002  uddu   6.183                                  2.25
100/010/002  udud   6.358                                  2.23
100/010/001  ud     6.362                                  2.23
